# Carrier masses: Sc3Si2As3F32, polymorph S6

The nominal charges in Sc3Si2As3F32 are Sc +3, Si +4, As +5 and F -1.

Band edges (VASP, r²SCAN without spin–orbit coupling; interpolated by BoltzTraP2)
| State | Share that it stands for at 300 K | k-points | Valence top (eV) | Conduction bottom (eV) | Gap (eV) | Fit's miss at held-out points (meV) |
| --- | --- | --- | --- | --- | --- | --- |
| S6 | 1.00 | 76 | −3.191 | 2.807 | 5.998 | 0.3 |

Effective masses at 300 K and a net doping of 10¹⁷ per cm³, in mₑ (BoltzTraP2; the conductivity mass is the harmonic mean of three perpendicular axes; k and [u v w], a lattice direction within 8°, refer to the cell that was run, which may be oblique and unlike the conventional one, and directions in round brackets are Cartesian in its frame; ± is the largest change with a tenth of the k-points left out)
| State | Carriers | Edge's character in the run that relaxed the cell | Edge at k | Valleys there, with spin | Band's width (eV) | Conductivity mass | Lightest | Heaviest | Density-of-states mass |
| --- | --- | --- | --- | --- | --- | --- | --- | --- | --- |
| S6 | holes | F p 100% | (0, 0, 0.5) | 2 | 0.04 | over 30 | 25 along [−1 1 0] | over 30 along (0.00, 0.00, 1.00) | flat |
| S6 | electrons | F p 36%, As s 29%, Sc d 24% | (0, 0, 0) | 2 | 0.11 | 11.0 ± 0.1 | 5.5 along [−1 2 0] | over 30 along [0 −1 2] | 5.7 |

The undoped crystal, with the gap for atoms at rest widened by 6.19 eV, as the dielectric-dependent hybrid of r²SCAN widens it
| State | T (K) | Gap (eV) | N_c (per cm³) | N_v (per cm³) | Carriers of each kind (per cm³) |
| --- | --- | --- | --- | --- | --- |
| S6 | 300 | 12.19 | 3.4×10²⁰ | 1.5×10²¹ | 3.1×10⁻⁸² |
| S6 | 600 | 12.19 | 9.6×10²⁰ | 2.6×10²¹ | 1.0×10⁻³⁰ |
| S6 | 900 | 12.19 | 1.5×10²¹ | 3.6×10²¹ | 1.7×10⁻¹³ |

No mobility from the Boltzmann equation
For holes: The holes' conductivity mass is over 3 electron masses, so they would go only about an atomic spacing between collisions, and band transport doesn't describe them.
For electrons: The electrons' conductivity mass is over 3 electron masses, so they would go only about an atomic spacing between collisions, and band transport doesn't describe them.

Wall time and hardware
VASP, r²SCAN, the density and the bands at 76 k-points, with their fit; 40 atoms; 2938 s on 16 CPUs (AMD EPYC)
BoltzTraP2, four fits of the bands with their transport sums; 40 atoms; 28 s on 4 CPUs (AMD EPYC)
BoltzTraP2, one fit with the sums for the Hall factor; 40 atoms; 22 s on 16 CPUs (AMD EPYC)
